# Tests for magnetic moments: Rb9Ca5Sn4H27

The nominal charges in Rb9Ca5Sn4H27 are Rb +1, Ca +2, Sn +2 and H -1.

Our DFT code, spin-polarised r²SCAN, polymorph F1 (state F1-1), seeded moments: parallel (some lines and columns)
Crystal: 45 atoms, lattice volume = 895.262 Å³
Starting moments: Σ|m| = 45 μB on 45 of 45 sites
SCF iter   1: F=-63168.970820 eV  dr2=4.87e1  M=4.002 μB ∫|m|=8.663 μB
SCF iter   2: F=-63204.043382 eV  dr2=1.26e1  M=0.000 μB ∫|m|=6.393 μB
SCF iter  11: F=-63208.718730 eV  dr2=7.04e-6  M=0.000 μB ∫|m|=0.161 μB
SCF iter  20: F=-63208.720191 eV  dr2=2.30e-11  M=0.000 μB ∫|m|=0.000 μB
SCF converged after 20 iterations
Magnetization: 0.0000 μB (107.0000 up, 107.0000 down)
Absolute magnetization: 0.0001 μB (∫|ρ↑−ρ↓|, with the PAW one-centre terms)
E sigma→0 (E₀):  -63208.720191 eV

Our DFT code, spin-polarised r²SCAN, polymorph F1 (state F1-1), seeded moments: opposed 1 (some lines and columns)
Crystal: 45 atoms, lattice volume = 895.262 Å³
Starting moments: Σ|m| = 45 μB on 45 of 45 sites
SCF iter   1: F=-63160.100448 eV  dr2=5.58e1  M=-0.158 μB ∫|m|=10.029 μB
SCF iter   2: F=-63202.028459 eV  dr2=1.48e1  M=0.000 μB ∫|m|=7.029 μB
SCF iter  11: F=-63208.716435 eV  dr2=5.39e-4  M=0.000 μB ∫|m|=0.244 μB
SCF iter  21: F=-63208.720191 eV  dr2=5.35e-11  M=0.000 μB ∫|m|=0.000 μB
SCF converged after 21 iterations
Magnetization: 0.0000 μB (107.0000 up, 107.0000 down)
Absolute magnetization: 0.0001 μB (∫|ρ↑−ρ↓|, with the PAW one-centre terms)
E sigma→0 (E₀):  -63208.720191 eV

Our DFT code, spin-polarised r²SCAN, polymorph F1 (state F1-1), seeded moments: opposed 2 (some lines and columns)
Crystal: 45 atoms, lattice volume = 895.262 Å³
Starting moments: Σ|m| = 45 μB on 45 of 45 sites
SCF iter   1: F=-63159.344707 eV  dr2=5.67e1  M=0.607 μB ∫|m|=8.910 μB
SCF iter   2: F=-63201.427688 eV  dr2=1.60e1  M=0.083 μB ∫|m|=6.251 μB
SCF iter  12: F=-63208.719088 eV  dr2=1.60e-4  M=0.000 μB ∫|m|=0.133 μB
SCF iter  22: F=-63208.720191 eV  dr2=3.81e-11  M=0.000 μB ∫|m|=0.000 μB
SCF converged after 22 iterations
Magnetization: 0.0000 μB (107.0000 up, 107.0000 down)
Absolute magnetization: 0.0001 μB (∫|ρ↑−ρ↓|, with the PAW one-centre terms)
E sigma→0 (E₀):  -63208.720191 eV

Our DFT code, spin-polarised r²SCAN, polymorph S186, seeded moments: parallel (some lines and columns)
Crystal: 45 atoms, lattice volume = 905.729 Å³
Starting moments: Σ|m| = 45 μB on 45 of 45 sites
SCF iter   1: F=-63140.135751 eV  dr2=7.68e1  M=5.952 μB ∫|m|=8.977 μB
SCF iter   2: F=-63197.792044 eV  dr2=1.88e1  M=0.873 μB ∫|m|=6.006 μB
SCF iter  11: F=-63208.506643 eV  dr2=1.91e-4  M=0.000 μB ∫|m|=0.200 μB
SCF iter  21: F=-63208.509004 eV  dr2=4.97e-11  M=0.000 μB ∫|m|=0.000 μB
SCF converged after 21 iterations
Magnetization: 0.0000 μB (107.0000 up, 107.0000 down)
Absolute magnetization: 0.0001 μB (∫|ρ↑−ρ↓|, with the PAW one-centre terms)
E sigma→0 (E₀):  -63208.509004 eV

Our DFT code, spin-polarised r²SCAN, polymorph S186, seeded moments: opposed 1 (some lines and columns)
Crystal: 45 atoms, lattice volume = 905.729 Å³
Starting moments: Σ|m| = 45 μB on 45 of 45 sites
SCF iter   1: F=-63157.938358 eV  dr2=5.79e1  M=1.519 μB ∫|m|=9.753 μB
SCF iter   2: F=-63198.805766 eV  dr2=1.75e1  M=0.661 μB ∫|m|=6.880 μB
SCF iter  12: F=-63208.508404 eV  dr2=1.06e-3  M=0.000 μB ∫|m|=0.110 μB
SCF iter  22: F=-63208.509004 eV  dr2=1.17e-10  M=0.000 μB ∫|m|=0.000 μB
SCF converged after 22 iterations
Magnetization: 0.0000 μB (107.0000 up, 107.0000 down)
Absolute magnetization: 0.0001 μB (∫|ρ↑−ρ↓|, with the PAW one-centre terms)
E sigma→0 (E₀):  -63208.509004 eV

Our DFT code, spin-polarised r²SCAN, polymorph S186, seeded moments: opposed 2 (some lines and columns)
Crystal: 45 atoms, lattice volume = 905.729 Å³
Starting moments: Σ|m| = 45 μB on 45 of 45 sites
SCF iter   1: F=-63156.749233 eV  dr2=5.92e1  M=0.446 μB ∫|m|=9.162 μB
SCF iter   2: F=-63194.849082 eV  dr2=2.20e1  M=0.338 μB ∫|m|=6.671 μB
SCF iter  12: F=-63208.508335 eV  dr2=9.97e-4  M=0.000 μB ∫|m|=0.114 μB
SCF iter  22: F=-63208.509004 eV  dr2=1.35e-10  M=0.000 μB ∫|m|=0.000 μB
SCF converged after 22 iterations
Magnetization: 0.0000 μB (107.0000 up, 107.0000 down)
Absolute magnetization: 0.0001 μB (∫|ρ↑−ρ↓|, with the PAW one-centre terms)
E sigma→0 (E₀):  -63208.509004 eV

Our DFT code, spin-polarised r²SCAN, polymorph S314, seeded moments: parallel (some lines and columns)
Crystal: 45 atoms, lattice volume = 902.381 Å³
Starting moments: Σ|m| = 45 μB on 45 of 45 sites
SCF iter   1: F=-63142.651812 eV  dr2=7.43e1  M=5.413 μB ∫|m|=8.633 μB
SCF iter   2: F=-63188.104464 eV  dr2=2.85e1  M=3.086 μB ∫|m|=6.036 μB
SCF iter  11: F=-63208.474420 eV  dr2=2.34e-3  M=0.000 μB ∫|m|=0.100 μB
SCF iter  21: F=-63208.475369 eV  dr2=1.16e-10  M=0.000 μB ∫|m|=0.000 μB
SCF converged after 21 iterations
Magnetization: 0.0000 μB (107.0000 up, 107.0000 down)
Absolute magnetization: 0.0001 μB (∫|ρ↑−ρ↓|, with the PAW one-centre terms)
E sigma→0 (E₀):  -63208.475369 eV

Our DFT code, spin-polarised r²SCAN, polymorph S314, seeded moments: opposed 1 (some lines and columns)
Crystal: 45 atoms, lattice volume = 902.381 Å³
Starting moments: Σ|m| = 45 μB on 45 of 45 sites
SCF iter   1: F=-63155.139363 eV  dr2=6.08e1  M=1.511 μB ∫|m|=9.842 μB
SCF iter   2: F=-63202.018537 eV  dr2=1.33e1  M=0.000 μB ∫|m|=6.759 μB
SCF iter  11: F=-63208.473078 eV  dr2=1.16e-5  M=0.000 μB ∫|m|=0.198 μB
SCF iter  21: F=-63208.475369 eV  dr2=1.24e-11  M=0.000 μB ∫|m|=0.000 μB
SCF converged after 21 iterations
Magnetization: 0.0000 μB (107.0000 up, 107.0000 down)
Absolute magnetization: 0.0001 μB (∫|ρ↑−ρ↓|, with the PAW one-centre terms)
E sigma→0 (E₀):  -63208.475369 eV

Our DFT code, spin-polarised r²SCAN, polymorph S314, seeded moments: opposed 2 (some lines and columns)
Crystal: 45 atoms, lattice volume = 902.381 Å³
Starting moments: Σ|m| = 45 μB on 45 of 45 sites
SCF iter   1: F=-63162.721575 eV  dr2=5.32e1  M=-0.939 μB ∫|m|=9.101 μB
SCF iter   2: F=-63192.333288 eV  dr2=2.41e1  M=-0.970 μB ∫|m|=6.518 μB
SCF iter  11: F=-63208.471179 eV  dr2=5.26e-3  M=0.000 μB ∫|m|=0.202 μB
SCF iter  21: F=-63208.475369 eV  dr2=2.35e-10  M=0.000 μB ∫|m|=0.000 μB
SCF converged after 21 iterations
Magnetization: 0.0000 μB (107.0000 up, 107.0000 down)
Absolute magnetization: 0.0001 μB (∫|ρ↑−ρ↓|, with the PAW one-centre terms)
E sigma→0 (E₀):  -63208.475369 eV

Our DFT code, spin-polarised r²SCAN, polymorph S6, seeded moments: parallel (some lines and columns)
Crystal: 45 atoms, lattice volume = 891.793 Å³
Starting moments: Σ|m| = 45 μB on 45 of 45 sites
SCF iter   1: F=-63167.587826 eV  dr2=4.99e1  M=4.089 μB ∫|m|=8.650 μB
SCF iter   2: F=-63204.013305 eV  dr2=1.26e1  M=0.000 μB ∫|m|=6.391 μB
SCF iter  11: F=-63208.686689 eV  dr2=7.18e-6  M=0.000 μB ∫|m|=0.162 μB
SCF iter  20: F=-63208.688165 eV  dr2=2.24e-11  M=0.000 μB ∫|m|=0.000 μB
SCF converged after 20 iterations
Magnetization: 0.0000 μB (107.0000 up, 107.0000 down)
Absolute magnetization: 0.0001 μB (∫|ρ↑−ρ↓|, with the PAW one-centre terms)
E sigma→0 (E₀):  -63208.688165 eV

Our DFT code, spin-polarised r²SCAN, polymorph S6, seeded moments: opposed 1 (some lines and columns)
Crystal: 45 atoms, lattice volume = 891.793 Å³
Starting moments: Σ|m| = 45 μB on 45 of 45 sites
SCF iter   1: F=-63165.511070 eV  dr2=5.01e1  M=1.742 μB ∫|m|=10.014 μB
SCF iter   2: F=-63199.683984 eV  dr2=1.73e1  M=0.538 μB ∫|m|=6.942 μB
SCF iter  12: F=-63208.683626 eV  dr2=3.38e-3  M=0.000 μB ∫|m|=0.229 μB
SCF iter  22: F=-63208.688165 eV  dr2=1.23e-10  M=0.000 μB ∫|m|=0.000 μB
SCF converged after 22 iterations
Magnetization: 0.0000 μB (107.0000 up, 107.0000 down)
Absolute magnetization: 0.0001 μB (∫|ρ↑−ρ↓|, with the PAW one-centre terms)
E sigma→0 (E₀):  -63208.688165 eV

Our DFT code, spin-polarised r²SCAN, polymorph S6, seeded moments: opposed 2 (some lines and columns)
Crystal: 45 atoms, lattice volume = 891.793 Å³
Starting moments: Σ|m| = 45 μB on 45 of 45 sites
SCF iter   1: F=-63161.869368 eV  dr2=5.37e1  M=0.484 μB ∫|m|=10.175 μB
SCF iter   2: F=-63195.666953 eV  dr2=2.16e1  M=0.165 μB ∫|m|=6.968 μB
SCF iter  12: F=-63208.682951 eV  dr2=6.27e-3  M=0.000 μB ∫|m|=0.229 μB
SCF iter  22: F=-63208.688165 eV  dr2=1.94e-10  M=0.000 μB ∫|m|=0.000 μB
SCF converged after 22 iterations
Magnetization: 0.0000 μB (107.0000 up, 107.0000 down)
Absolute magnetization: 0.0001 μB (∫|ρ↑−ρ↓|, with the PAW one-centre terms)
E sigma→0 (E₀):  -63208.688165 eV

Our DFT code, spin-polarised r²SCAN, polymorph S12, seeded moments: parallel (some lines and columns)
Crystal: 45 atoms, lattice volume = 894.530 Å³
Starting moments: Σ|m| = 45 μB on 45 of 45 sites
SCF iter   1: F=-63162.683528 eV  dr2=5.44e1  M=4.501 μB ∫|m|=8.754 μB
SCF iter   2: F=-63204.063186 eV  dr2=1.25e1  M=0.000 μB ∫|m|=6.500 μB
SCF iter  11: F=-63208.699154 eV  dr2=7.10e-6  M=0.000 μB ∫|m|=0.186 μB
SCF iter  20: F=-63208.701075 eV  dr2=2.02e-11  M=0.000 μB ∫|m|=0.000 μB
SCF converged after 20 iterations
Magnetization: 0.0000 μB (107.0000 up, 107.0000 down)
Absolute magnetization: 0.0001 μB (∫|ρ↑−ρ↓|, with the PAW one-centre terms)
E sigma→0 (E₀):  -63208.701075 eV

Our DFT code, spin-polarised r²SCAN, polymorph S12, seeded moments: opposed 1 (some lines and columns)
Crystal: 45 atoms, lattice volume = 894.530 Å³
Starting moments: Σ|m| = 45 μB on 45 of 45 sites
SCF iter   1: F=-63180.902145 eV  dr2=3.48e1  M=1.492 μB ∫|m|=9.833 μB
SCF iter   2: F=-63200.407783 eV  dr2=1.67e1  M=0.208 μB ∫|m|=6.872 μB
SCF iter  12: F=-63208.700051 eV  dr2=1.62e-3  M=0.000 μB ∫|m|=0.107 μB
SCF iter  23: F=-63208.701075 eV  dr2=2.16e-11  M=0.000 μB ∫|m|=0.000 μB
SCF converged after 23 iterations
Magnetization: 0.0000 μB (107.0000 up, 107.0000 down)
Absolute magnetization: 0.0000 μB (∫|ρ↑−ρ↓|, with the PAW one-centre terms)
E sigma→0 (E₀):  -63208.701075 eV

Our DFT code, spin-polarised r²SCAN, polymorph S12, seeded moments: opposed 2 (some lines and columns)
Crystal: 45 atoms, lattice volume = 894.530 Å³
Starting moments: Σ|m| = 45 μB on 45 of 45 sites
SCF iter   1: F=-63176.440184 eV  dr2=3.94e1  M=0.277 μB ∫|m|=9.607 μB
SCF iter   2: F=-63201.365038 eV  dr2=1.59e1  M=0.014 μB ∫|m|=6.458 μB
SCF iter  11: F=-63208.697696 eV  dr2=3.86e-4  M=0.000 μB ∫|m|=0.230 μB
SCF iter  21: F=-63208.701075 eV  dr2=7.47e-11  M=0.000 μB ∫|m|=0.000 μB
SCF converged after 21 iterations
Magnetization: 0.0000 μB (107.0000 up, 107.0000 down)
Absolute magnetization: 0.0001 μB (∫|ρ↑−ρ↓|, with the PAW one-centre terms)
E sigma→0 (E₀):  -63208.701075 eV

Our DFT code, spin-polarised r²SCAN, polymorph S2, seeded moments: parallel (some lines and columns)
Crystal: 45 atoms, lattice volume = 872.086 Å³
Starting moments: Σ|m| = 45 μB on 45 of 45 sites
SCF iter   1: F=-63013.401392 eV  dr2=2.15e2  M=8.795 μB ∫|m|=10.597 μB
SCF iter   2: F=-63155.037109 eV  dr2=6.79e1  M=4.439 μB ∫|m|=6.397 μB
SCF iter  12: F=-63208.776221 eV  dr2=4.06e-3  M=0.000 μB ∫|m|=0.269 μB
SCF iter  23: F=-63208.781809 eV  dr2=1.69e-10  M=0.000 μB ∫|m|=0.000 μB
SCF converged after 23 iterations
Magnetization: 0.0000 μB (107.0000 up, 107.0000 down)
Absolute magnetization: 0.0001 μB (∫|ρ↑−ρ↓|, with the PAW one-centre terms)
E sigma→0 (E₀):  -63208.781809 eV

Our DFT code, spin-polarised r²SCAN, polymorph S2, seeded moments: opposed 1 (some lines and columns)
Crystal: 45 atoms, lattice volume = 872.086 Å³
Starting moments: Σ|m| = 45 μB on 45 of 45 sites
SCF iter   1: F=-63035.935268 eV  dr2=1.91e2  M=1.844 μB ∫|m|=11.634 μB
SCF iter   2: F=-63166.677557 eV  dr2=5.63e1  M=0.444 μB ∫|m|=7.259 μB
SCF iter  12: F=-63208.778532 eV  dr2=1.61e-3  M=0.000 μB ∫|m|=0.202 μB
SCF iter  23: F=-63208.781809 eV  dr2=4.23e-11  M=0.000 μB ∫|m|=0.000 μB
SCF converged after 23 iterations
Magnetization: 0.0000 μB (107.0000 up, 107.0000 down)
Absolute magnetization: 0.0000 μB (∫|ρ↑−ρ↓|, with the PAW one-centre terms)
E sigma→0 (E₀):  -63208.781809 eV

Our DFT code, spin-polarised r²SCAN, polymorph S2, seeded moments: opposed 2 (some lines and columns)
Crystal: 45 atoms, lattice volume = 872.086 Å³
Starting moments: Σ|m| = 45 μB on 45 of 45 sites
SCF iter   1: F=-63065.823966 eV  dr2=1.61e2  M=-0.700 μB ∫|m|=10.064 μB
SCF iter   2: F=-63159.096306 eV  dr2=6.44e1  M=-0.390 μB ∫|m|=6.940 μB
SCF iter  11: F=-63208.779993 eV  dr2=3.30e-4  M=0.000 μB ∫|m|=0.166 μB
SCF iter  21: F=-63208.781809 eV  dr2=7.19e-11  M=0.000 μB ∫|m|=0.000 μB
SCF converged after 21 iterations
Magnetization: 0.0000 μB (107.0000 up, 107.0000 down)
Absolute magnetization: 0.0001 μB (∫|ρ↑−ρ↓|, with the PAW one-centre terms)
E sigma→0 (E₀):  -63208.781809 eV

Our DFT code, spin-polarised r²SCAN, polymorph S3, seeded moments: parallel (some lines and columns)
Crystal: 45 atoms, lattice volume = 893.540 Å³
Starting moments: Σ|m| = 45 μB on 45 of 45 sites
SCF iter   1: F=-63168.975458 eV  dr2=4.86e1  M=4.023 μB ∫|m|=8.653 μB
SCF iter   2: F=-63204.074821 eV  dr2=1.25e1  M=0.000 μB ∫|m|=6.400 μB
SCF iter  11: F=-63208.695334 eV  dr2=7.08e-6  M=0.000 μB ∫|m|=0.163 μB
SCF iter  20: F=-63208.696817 eV  dr2=2.19e-11  M=0.000 μB ∫|m|=0.000 μB
SCF converged after 20 iterations
Magnetization: 0.0000 μB (107.0000 up, 107.0000 down)
Absolute magnetization: 0.0001 μB (∫|ρ↑−ρ↓|, with the PAW one-centre terms)
E sigma→0 (E₀):  -63208.696817 eV

Our DFT code, spin-polarised r²SCAN, polymorph S3, seeded moments: opposed 1 (some lines and columns)
Crystal: 45 atoms, lattice volume = 893.540 Å³
Starting moments: Σ|m| = 45 μB on 45 of 45 sites
SCF iter   1: F=-63167.721522 eV  dr2=4.78e1  M=0.507 μB ∫|m|=9.814 μB
SCF iter   2: F=-63200.017518 eV  dr2=1.75e1  M=0.309 μB ∫|m|=6.955 μB
SCF iter  12: F=-63208.692262 eV  dr2=3.64e-3  M=0.000 μB ∫|m|=0.225 μB
SCF iter  23: F=-63208.696817 eV  dr2=2.07e-11  M=0.000 μB ∫|m|=0.000 μB
SCF converged after 23 iterations
Magnetization: 0.0000 μB (107.0000 up, 107.0000 down)
Absolute magnetization: 0.0000 μB (∫|ρ↑−ρ↓|, with the PAW one-centre terms)
E sigma→0 (E₀):  -63208.696817 eV

Our DFT code, spin-polarised r²SCAN, polymorph S3, seeded moments: opposed 2 (some lines and columns)
Crystal: 45 atoms, lattice volume = 893.540 Å³
Starting moments: Σ|m| = 45 μB on 45 of 45 sites
SCF iter   1: F=-63166.710054 eV  dr2=4.91e1  M=0.532 μB ∫|m|=8.842 μB
SCF iter   2: F=-63201.269021 eV  dr2=1.60e1  M=0.000 μB ∫|m|=6.226 μB
SCF iter  11: F=-63208.688885 eV  dr2=1.37e-2  M=0.000 μB ∫|m|=0.106 μB
SCF iter  21: F=-63208.696817 eV  dr2=2.92e-10  M=0.000 μB ∫|m|=0.000 μB
SCF converged after 21 iterations
Magnetization: 0.0000 μB (107.0000 up, 107.0000 down)
Absolute magnetization: 0.0001 μB (∫|ρ↑−ρ↓|, with the PAW one-centre terms)
E sigma→0 (E₀):  -63208.696817 eV

Our DFT code, spin-polarised r²SCAN, polymorph S4, seeded moments: parallel (some lines and columns)
Crystal: 45 atoms, lattice volume = 895.373 Å³
Starting moments: Σ|m| = 45 μB on 45 of 45 sites
SCF iter   1: F=-63163.291855 eV  dr2=5.39e1  M=4.485 μB ∫|m|=8.737 μB
SCF iter   2: F=-63203.965715 eV  dr2=1.27e1  M=0.000 μB ∫|m|=6.446 μB
SCF iter  11: F=-63208.707057 eV  dr2=7.20e-6  M=0.000 μB ∫|m|=0.175 μB
SCF iter  20: F=-63208.708756 eV  dr2=2.21e-11  M=0.000 μB ∫|m|=0.000 μB
SCF converged after 20 iterations
Magnetization: 0.0000 μB (107.0000 up, 107.0000 down)
Absolute magnetization: 0.0001 μB (∫|ρ↑−ρ↓|, with the PAW one-centre terms)
E sigma→0 (E₀):  -63208.708756 eV

Our DFT code, spin-polarised r²SCAN, polymorph S4, seeded moments: opposed 1 (some lines and columns)
Crystal: 45 atoms, lattice volume = 895.373 Å³
Starting moments: Σ|m| = 45 μB on 45 of 45 sites
SCF iter   1: F=-63176.660116 eV  dr2=3.90e1  M=1.481 μB ∫|m|=9.874 μB
SCF iter   2: F=-63200.136113 eV  dr2=1.71e1  M=0.329 μB ∫|m|=6.888 μB
SCF iter  12: F=-63208.701501 eV  dr2=5.09e-3  M=0.000 μB ∫|m|=0.291 μB
SCF iter  22: F=-63208.708756 eV  dr2=1.47e-10  M=0.000 μB ∫|m|=0.000 μB
SCF converged after 22 iterations
Magnetization: 0.0000 μB (107.0000 up, 107.0000 down)
Absolute magnetization: 0.0001 μB (∫|ρ↑−ρ↓|, with the PAW one-centre terms)
E sigma→0 (E₀):  -63208.708756 eV

Our DFT code, spin-polarised r²SCAN, polymorph S4, seeded moments: opposed 2 (some lines and columns)
Crystal: 45 atoms, lattice volume = 895.373 Å³
Starting moments: Σ|m| = 45 μB on 45 of 45 sites
SCF iter   1: F=-63175.044388 eV  dr2=4.09e1  M=-0.924 μB ∫|m|=9.628 μB
SCF iter   2: F=-63200.361035 eV  dr2=1.69e1  M=-0.001 μB ∫|m|=6.677 μB
SCF iter  11: F=-63208.705202 eV  dr2=4.34e-4  M=0.000 μB ∫|m|=0.238 μB
SCF iter  21: F=-63208.708756 eV  dr2=9.82e-11  M=0.000 μB ∫|m|=0.000 μB
SCF converged after 21 iterations
Magnetization: 0.0000 μB (107.0000 up, 107.0000 down)
Absolute magnetization: 0.0001 μB (∫|ρ↑−ρ↓|, with the PAW one-centre terms)
E sigma→0 (E₀):  -63208.708756 eV

Our DFT code, spin-polarised r²SCAN, polymorph S5, seeded moments: parallel (some lines and columns)
Crystal: 45 atoms, lattice volume = 895.606 Å³
Starting moments: Σ|m| = 45 μB on 45 of 45 sites
SCF iter   1: F=-63163.687921 eV  dr2=5.35e1  M=4.455 μB ∫|m|=8.737 μB
SCF iter   2: F=-63203.973408 eV  dr2=1.27e1  M=0.000 μB ∫|m|=6.459 μB
SCF iter  11: F=-63208.712436 eV  dr2=7.47e-6  M=0.000 μB ∫|m|=0.175 μB
SCF iter  20: F=-63208.714150 eV  dr2=2.14e-11  M=0.000 μB ∫|m|=0.000 μB
SCF converged after 20 iterations
Magnetization: 0.0000 μB (107.0000 up, 107.0000 down)
Absolute magnetization: 0.0001 μB (∫|ρ↑−ρ↓|, with the PAW one-centre terms)
E sigma→0 (E₀):  -63208.714150 eV

Our DFT code, spin-polarised r²SCAN, polymorph S5, seeded moments: opposed 1 (some lines and columns)
Crystal: 45 atoms, lattice volume = 895.606 Å³
Starting moments: Σ|m| = 45 μB on 45 of 45 sites
SCF iter   1: F=-63176.109034 eV  dr2=3.95e1  M=1.598 μB ∫|m|=9.941 μB
SCF iter   2: F=-63200.261781 eV  dr2=1.72e1  M=0.273 μB ∫|m|=6.860 μB
SCF iter  12: F=-63208.701917 eV  dr2=5.87e-3  M=0.000 μB ∫|m|=0.403 μB
SCF iter  23: F=-63208.714150 eV  dr2=5.34e-11  M=0.000 μB ∫|m|=0.000 μB
SCF converged after 23 iterations
Magnetization: 0.0000 μB (107.0000 up, 107.0000 down)
Absolute magnetization: 0.0001 μB (∫|ρ↑−ρ↓|, with the PAW one-centre terms)
E sigma→0 (E₀):  -63208.714150 eV

Our DFT code, spin-polarised r²SCAN, polymorph S5, seeded moments: opposed 2 (some lines and columns)
Crystal: 45 atoms, lattice volume = 895.606 Å³
Starting moments: Σ|m| = 45 μB on 45 of 45 sites
SCF iter   1: F=-63175.198041 eV  dr2=4.07e1  M=-0.667 μB ∫|m|=9.686 μB
SCF iter   2: F=-63199.004934 eV  dr2=1.84e1  M=-0.592 μB ∫|m|=6.639 μB
SCF iter  11: F=-63208.710922 eV  dr2=4.15e-4  M=0.000 μB ∫|m|=0.227 μB
SCF iter  21: F=-63208.714150 eV  dr2=1.00e-10  M=0.000 μB ∫|m|=0.000 μB
SCF converged after 21 iterations
Magnetization: 0.0000 μB (107.0000 up, 107.0000 down)
Absolute magnetization: 0.0001 μB (∫|ρ↑−ρ↓|, with the PAW one-centre terms)
E sigma→0 (E₀):  -63208.714150 eV

Our DFT code, spin-polarised r²SCAN, polymorph S7, seeded moments: parallel (some lines and columns)
Crystal: 45 atoms, lattice volume = 900.160 Å³
Starting moments: Σ|m| = 45 μB on 45 of 45 sites
SCF iter   1: F=-63166.338823 eV  dr2=5.13e1  M=4.004 μB ∫|m|=8.621 μB
SCF iter   2: F=-63194.149486 eV  dr2=2.26e1  M=2.054 μB ∫|m|=5.970 μB
SCF iter  11: F=-63208.676978 eV  dr2=7.41e-4  M=0.000 μB ∫|m|=0.048 μB
SCF iter  21: F=-63208.677407 eV  dr2=4.74e-11  M=0.000 μB ∫|m|=0.000 μB
SCF converged after 21 iterations
Magnetization: 0.0000 μB (107.0000 up, 107.0000 down)
Absolute magnetization: 0.0000 μB (∫|ρ↑−ρ↓|, with the PAW one-centre terms)
E sigma→0 (E₀):  -63208.677407 eV

Our DFT code, spin-polarised r²SCAN, polymorph S7, seeded moments: opposed 1 (some lines and columns)
Crystal: 45 atoms, lattice volume = 900.160 Å³
Starting moments: Σ|m| = 45 μB on 45 of 45 sites
SCF iter   1: F=-63161.326369 eV  dr2=5.44e1  M=1.846 μB ∫|m|=10.027 μB
SCF iter   2: F=-63201.550986 eV  dr2=1.54e1  M=0.038 μB ∫|m|=6.832 μB
SCF iter  12: F=-63208.676583 eV  dr2=8.52e-5  M=0.000 μB ∫|m|=0.116 μB
SCF iter  22: F=-63208.677407 eV  dr2=2.76e-11  M=0.000 μB ∫|m|=0.000 μB
SCF converged after 22 iterations
Magnetization: 0.0000 μB (107.0000 up, 107.0000 down)
Absolute magnetization: 0.0001 μB (∫|ρ↑−ρ↓|, with the PAW one-centre terms)
E sigma→0 (E₀):  -63208.677407 eV

Our DFT code, spin-polarised r²SCAN, polymorph S7, seeded moments: opposed 2 (some lines and columns)
Crystal: 45 atoms, lattice volume = 900.160 Å³
Starting moments: Σ|m| = 45 μB on 45 of 45 sites
SCF iter   1: F=-63165.693761 eV  dr2=5.03e1  M=0.948 μB ∫|m|=9.168 μB
SCF iter   2: F=-63202.864335 eV  dr2=1.26e1  M=0.000 μB ∫|m|=6.643 μB
SCF iter  11: F=-63208.675075 eV  dr2=8.38e-6  M=0.000 μB ∫|m|=0.197 μB
SCF iter  21: F=-63208.677407 eV  dr2=8.79e-12  M=0.000 μB ∫|m|=0.000 μB
SCF converged after 21 iterations
Magnetization: 0.0000 μB (107.0000 up, 107.0000 down)
Absolute magnetization: 0.0001 μB (∫|ρ↑−ρ↓|, with the PAW one-centre terms)
E sigma→0 (E₀):  -63208.677407 eV

Our DFT code, spin-polarised r²SCAN, polymorph S8, seeded moments: parallel (some lines and columns)
Crystal: 45 atoms, lattice volume = 891.127 Å³
Starting moments: Σ|m| = 45 μB on 45 of 45 sites
SCF iter   1: F=-63162.317271 eV  dr2=5.47e1  M=4.504 μB ∫|m|=8.757 μB
SCF iter   2: F=-63204.052791 eV  dr2=1.25e1  M=0.000 μB ∫|m|=6.487 μB
SCF iter  11: F=-63208.700800 eV  dr2=7.44e-6  M=0.000 μB ∫|m|=0.184 μB
SCF iter  20: F=-63208.702692 eV  dr2=2.02e-11  M=0.000 μB ∫|m|=0.000 μB
SCF converged after 20 iterations
Magnetization: 0.0000 μB (107.0000 up, 107.0000 down)
Absolute magnetization: 0.0001 μB (∫|ρ↑−ρ↓|, with the PAW one-centre terms)
E sigma→0 (E₀):  -63208.702692 eV

Our DFT code, spin-polarised r²SCAN, polymorph S8, seeded moments: opposed 1 (some lines and columns)
Crystal: 45 atoms, lattice volume = 891.127 Å³
Starting moments: Σ|m| = 45 μB on 45 of 45 sites
SCF iter   1: F=-63178.956251 eV  dr2=3.67e1  M=1.656 μB ∫|m|=9.960 μB
SCF iter   2: F=-63200.398345 eV  dr2=1.67e1  M=0.210 μB ∫|m|=6.855 μB
SCF iter  12: F=-63208.696320 eV  dr2=3.09e-3  M=0.000 μB ∫|m|=0.283 μB
SCF iter  22: F=-63208.702692 eV  dr2=8.61e-11  M=0.000 μB ∫|m|=0.000 μB
SCF converged after 22 iterations
Magnetization: 0.0000 μB (107.0000 up, 107.0000 down)
Absolute magnetization: 0.0001 μB (∫|ρ↑−ρ↓|, with the PAW one-centre terms)
E sigma→0 (E₀):  -63208.702692 eV

Our DFT code, spin-polarised r²SCAN, polymorph S8, seeded moments: opposed 2 (some lines and columns)
Crystal: 45 atoms, lattice volume = 891.127 Å³
Starting moments: Σ|m| = 45 μB on 45 of 45 sites
SCF iter   1: F=-63178.222561 eV  dr2=3.74e1  M=-0.501 μB ∫|m|=9.820 μB
SCF iter   2: F=-63198.858339 eV  dr2=1.82e1  M=-0.000 μB ∫|m|=6.540 μB
SCF iter  12: F=-63208.701519 eV  dr2=6.96e-4  M=0.000 μB ∫|m|=0.126 μB
SCF iter  22: F=-63208.702692 eV  dr2=5.29e-11  M=0.000 μB ∫|m|=0.000 μB
SCF converged after 22 iterations
Magnetization: 0.0000 μB (107.0000 up, 107.0000 down)
Absolute magnetization: 0.0001 μB (∫|ρ↑−ρ↓|, with the PAW one-centre terms)
E sigma→0 (E₀):  -63208.702692 eV
